# Powder patterns and thermal motion: MnAsTe4F, polymorph S10

DFT here is VASP in r²SCAN+rVV10.

The nominal charges in MnAsTe4F are Mn +4, As +5, Te -2 and F -1.

Conventional cell of polymorph S10 at 300 K, from DFT's static cell and the learned potential's expansion by zero-point and thermal motion together
| Space group | a (Å) | b | c | α (°) | β | γ |
| --- | --- | --- | --- | --- | --- | --- |
| P2_1 | 9.872 | 4.148 | 9.932 | 90.0 | 113.2 | 90.0 |

Its highest X-ray peaks from 2θ = 3.1° to 70°, simulated for a wavelength of 1.5406 Å and lines 0.12° wide, each given by the reflection that adds the most at its top, and how far the learned potential's own cell would shift that
| h k l | d (Å) | 2θ (°) | Peak's height (highest = 100) | Shift in 2θ (°) |
| --- | --- | --- | --- | --- |
| 2 0 −1 | 4.905 | 18.07 | 20 | 0.10 |
| 3 0 −1 | 3.283 | 27.14 | 50 | 0.24 |
| 0 1 2 | 3.070 | 29.07 | 100 | 0.15 |
| 2 1 −3 | 2.519 | 35.62 | 18 | 0.00 |
| 3 1 −3 | 2.295 | 39.22 | 20 | 0.03 |
| 3 1 1 | 2.193 | 41.13 | 27 | 0.52 |

Mean square displacements in S10 at 300 K, in the learned potential (Å²)
| F | Mn | As | Te |
| --- | --- | --- | --- |
| 0.0173 | 0.0164 | 0.0178 | 0.0180 |

Limits and warnings
Texture, absorption, anomalous scattering and diffuse scattering are left out.
The neutron pattern is the nuclei's alone, with no magnetic lines.
With the force constants interpolated between the supercell's own wave vectors, S10 has imaginary modes down to 0.46i THz, which are left out of any sum that meets them. At q = (−1/2, 0, 0) in the conventional cell's reciprocal axes, interpolation gives 0.45i THz, and a supercell that holds that wave vector gives 0.74 THz. So that mode is an artefact of the interpolation. False softness tends to overstate the atoms' thermal motion, and makes other values that hang on the lowest modes less sure.
In S10 53% of the rms force at 600 K isn't harmonic, so its values at that temperature and above are rough.
No separate long-range electric term is added to the phonons, so the splitting of longitudinal from transverse optical modes is missing at Γ and rough near it.
Fluorescence from Mn would raise the background at this wavelength (copper Kα₁).


The expansion behind the warm cell proved to hang on the size of the strains used to find it, so that cell and its lines' angles
  are rough.